# The insertion of one atom for F2-1: TaVAu2O6

Its self-consistent runs, the preliminary ones and those for corrections included. Energies and band edges depend on the cutoff and k-points, and different programs and functionals share no zero
| Program | Functional | Cutoff (eV) | Cell | Å³/atom | k-points | Energy (eV) | Pressure (GPa) | Largest force (eV/Å) |
| --- | --- | --- | --- | --- | --- | --- | --- | --- |
| VASP | r2scan+rvv10 | 600 | Au4Ta2V2O12Li1 | 13.925 | 6 | −443.92009 | −10.452 | 2.6786 |
| VASP | r2scan+rvv10 (spin) | 600 | Au4Ta2V2O12Li1 | 13.925 | 6 | −444.31294 | −10.108 | 2.3171 |
| VASP | r2scan+rvv10 (spin) | 600 | Au4Ta2V2O12Li1 | 13.142 | 6 | −445.12544 | 0.018 | 0.0172 |
| VASP | r2scan+rvv10 | 600 | Au4Ta2V2O12Li1 | 13.889 | 8 | −443.79342 | −10.461 | 2.5313 |
| VASP | r2scan+rvv10 (spin) | 600 | Au4Ta2V2O12Li1 | 13.889 | 8 | −444.20535 | −10.156 | 2.3335 |
| VASP | r2scan+rvv10 (spin) | 600 | Au4Ta2V2O12Li1 | 13.054 | 8 | −445.00393 | 0.009 | 0.0296 |
| VASP | r2scan+rvv10 (spin) | 600 | Au4Ta2V2O12Li1 | 13.142 | 6 | −445.12545 | 0.019 | 0.0035 |
| VASP | r2scan+rvv10 (spin) | 600 | Au4Ta2V2O12Li1 | 13.124 | 8 | −445.14619 | 0.017 | 0.0141 |
| VASP | r2scan+rvv10 (spin) | 600 | Au4Ta2V2O12Li1 | 13.124 | 8 | −445.14614 | 0.021 | 0.0174 |
| VASP | r2scan+rvv10 (spin) | 600 | Au4Ta2V2O12Li1 | 13.126 | 8 | −445.14615 | 0.080 | 0.0110 |
| VASP | r2scan+rvv10 (spin) | 600 | Au4Ta2V2O12Li1 | 13.126 | 26 | −445.15140 | −0.051 | 0.0315 |
| VASP | r2scan+rvv10 | 600 | Au4Ta2V2O12 | 13.315 | 6 | −439.21458 | 0.021 | 0.0081 |
| VASP | r2scan+rvv10 | 600 | Au4Ta2V2O12 | 13.315 | 18 | −439.21850 | −0.041 | 0.0212 |
| VASP | r2scan+rvv10 (spin) | 600 | Au4Ta2V2O12 | 13.318 | 8 | −439.21476 | −0.019 | 0.0058 |
| VASP | r2scan+rvv10 (spin) | 600 | Au4Ta2V2O12 | 13.318 | 8 | −439.21476 | −0.030 | 0.0056 |
| VASP | r2scan+rvv10 | 600 | Au4Ta2V2O12 | 13.318 | 26 | −439.21842 | −0.072 | 0.0236 |
